# Thermal expansion and heat capacity: PoGeO3, polymorph S2

The nominal charges in PoGeO3 are Po +2, Ge +4 and O -2.

Thermal expansion and heat capacity of polymorph S2, from harmonic phonons in PET-MAD
| At 300 K | Value | Error bar | The bar covers |
| --- | --- | --- | --- |
| Volume expansion, first order (10⁻⁶/K) | 19.1 | ±9.1 | supercell, mesh and strain; the two theories; the potential against DFT |
| Volume expansion, quasi-harmonic over volume (10⁻⁶/K) | 27.9 | ±9.3 | the two theories; the fit's range; the potential against DFT |
| Grüneisen parameter, αBV/Cv | 0.39 | ±0.19 | supercell, mesh and strain; the two theories; the potential against DFT |
| Cp (J/(K mol of atoms)) | 19.91 | ±0.11 | supercell, mesh and strain; the expansion's bar |
| Vibrational entropy (J/(K mol of atoms)) | 25.90 | ±0.38 | supercell, mesh and strain; the potential against DFT |
| Static bulk modulus (GPa) | 39.9 | ±1.2 | supercell, mesh and strain; the potential against DFT |
| Bulk modulus, quasi-harmonic over volume (GPa) | 36.0 | ±2.1 | the fit's range; the potential against DFT |
| Cp (J/(g K)) | 0.302 | ±0.002 | supercell, mesh and strain; the expansion's bar |
| Debye temperature of the hot limit, from the mean square frequency (K) | 788 | not calculated | nothing |

Linear expansion of S2 at 300 K, to first order (10⁻⁶/K)
| Run | Along a | Along b | Along c | Least principal value | Middle | Greatest |
| --- | --- | --- | --- | --- | --- | --- |
| Main | −42.7 | 26.5 | 32.1 | −45.1 | 23.8 | 40.4 |
| Repeated with other settings | −32.2 | 18.2 | 33.9 | −33.1 | 16.7 | 37.7 |

Against temperature
| T (K) | Volume expansion, first order (10⁻⁶/K) | Volume expansion, quasi-harmonic over volume (10⁻⁶/K) | Cp, first order (J/(g K)) | Bulk modulus, quasi-harmonic over volume (GPa) |
| --- | --- | --- | --- | --- |
| 100 | 9.7 | 15.2 | 0.163 | 38.5 |
| 200 | 16.0 | 23.2 | 0.252 | 37.3 |
| 300 | 19.1 | 27.9 | 0.302 | 36.0 |
| 400 | 20.7 | 31.3 | 0.332 | 34.7 |
| 600 | 22.1 | 37.0 | 0.364 | 32.0 |

Sources of the error bar on the first-order volume expansion of S2, added in quadrature
| Source | Arithmetic | Change (10⁻⁶/K) |
| --- | --- | --- |
| supercell, mesh and strain | 21.29 − 19.07 | 2.22 |
| the two theories | 27.87 − 19.07 | 8.80 |
| the potential against DFT | 19.07 × (0.97²/0.94 − 1) | 0.02 |

Limits and warnings
No bar covers anharmonicity beyond the quasi-harmonic level or the functional's error. The test against DFT enters only as overall ratios of the forces in a fixed cell, and strains nothing, so the potential's error can be far over these bars, most of all in the bulk modulus.
Even at 100 K the two routes give 9.7 and 15.2 × 10⁻⁶/K for S2, so their difference may be partly numerical.
As relaxed in the potential, S2 has only the symmetry P1 within the tolerance used, so tensors' entries that DFT's P-1 forbids, and small differences between its equal sites, shouldn't be trusted. This potential isn't exactly invariant under rotation, so that need not be a real distortion.
For O in S2 41% of the rms force isn't harmonic at 600 K, so that element's motion is rough from there.
No separate long-range electric term is added to the phonons, so the splitting of longitudinal from transverse optical modes is missing at Γ and rough near it.
Values above room temperature assume that the phase survives. The electrons' heat capacity is left out.

Potential
The potential here is PET-MAD (pet-mad-s v1.6.0), an open one that learned r²SCAN and covers these elements. It has no spin–orbit coupling, and no bar covers that. Po is given a mass of 208.98, and the heat and damage of radioactive decay are left out.

Wall time and hardware
The relaxation and the phonons at rest, under strain and at each volume, with their tests, in PET-MAD, for S2 (30 atoms in the cell): 1,189 s on 60 CPU cores, of which the potential used 20.
